# Phonons of Au in DFT: Cs6KTlZn6Au4Cl24

Calculated with VASP (r²SCAN+rVV10) and phonopy.

## The displacements

| Run | Atom | Displacement (Å) | Energy above the undisplaced cell (meV) | Restoring force over displacement (eV/Å²) | Electronic steps |
| --- | --- | --- | --- | --- | --- |
| 1 | Au 1 | −0.0047 −0.0189 −0.0047 | 1.23 | 6.080 | 9 |
| 2 | Au 1 | 0.0047 0.0189 0.0047 | 1.23 | 6.103 | 9 |

## The run that the report quotes

```
DAV:   3    -0.133454559903E+04   -0.18280E-01   -0.39256E-01 22796   0.296E+00    0.123E+00
DAV:   4    -0.133452301640E+04    0.22583E-01   -0.93340E-02 22792   0.198E+00    0.185E-01
DAV:   5    -0.133452383312E+04   -0.81672E-03   -0.37565E-03 22934   0.471E-01    0.103E-01
DAV:   6    -0.133452396319E+04   -0.13007E-03   -0.23660E-04 24232   0.104E-01    0.297E-02
DAV:   7    -0.133452399073E+04   -0.27539E-04   -0.19019E-05 19968   0.285E-02    0.104E-02
DAV:   8    -0.133452399487E+04   -0.41371E-05   -0.12908E-06  8888   0.113E-02    0.751E-03
DAV:   9    -0.133452399512E+04   -0.25705E-06   -0.10597E-06  8120   0.749E-03
   1 F= -.13345240E+04 E0= -.13345023E+04  d E =-.434809E-01
```

```
  FREE ENERGIE OF THE ION-ELECTRON SYSTEM (eV)
  ---------------------------------------------------
  free  energy   TOTEN  =     -1334.52399512 eV

  energy  without entropy=    -1334.48051421  energy(sigma->0) =    -1334.50225467
 POSITION                                       TOTAL-FORCE (eV/Angst)
 -----------------------------------------------------------------------------------
     -6.14942      0.01886      0.00471        -0.027092     -0.115928     -0.027092
     -6.15414      2.05138      2.05138        -0.001949      0.023516      0.027302
     -2.05138    -10.25690      2.05138         0.000036     -0.000800     -0.001634
     -2.05138     -8.20552      4.10276        -0.000064      0.001438     -0.000064
     -2.05138      0.00000      0.00000         0.000388     -0.000865     -0.000008
     -4.10276      0.00000      2.05138         0.009497     -0.007897      0.009497
     -6.15414     -6.15414      2.05138        -0.000031     -0.001205      0.000853
     -6.15414     -4.10276      4.10276        -0.000959      0.011930     -0.017645
     -6.15414      4.10276      0.00000         0.000216      0.005241      0.000216
     -2.05138     -8.20552     -0.00000         0.024798      0.021928     -0.001488
     -4.10276     -8.20552      2.05138        -0.000702      0.000504     -0.000702
     -4.10276     -6.15414      4.10276        -0.000455     -0.006734     -0.000649
     -4.10276      2.05138      0.00000         0.027302      0.023516     -0.001949
     -6.15414     -4.10276     -0.00000         0.000086      0.005245      0.000086
     -6.15414     -2.05138      2.05138        -0.000681      0.011644     -0.016443
     -4.10276     -6.15414     -0.00000         0.000853     -0.001205     -0.000031
     -4.10276     -4.10276      2.05138        -0.000163      0.000977     -0.000163
     -4.10276     -2.05138      4.10276         0.000507     -0.000864     -0.001996
     -2.05138     -6.15414      2.05138        -0.000649     -0.006734     -0.000455
     -2.05138     -4.10276      4.10276        -0.000848      0.000618     -0.000848
     -4.10276    -10.25690      4.10276        -0.001634     -0.000800      0.000036
     -6.15414      0.00000      4.10276        -0.000008     -0.000865      0.000388
     -2.05138    -12.30827      4.10276         0.009123     -0.007299      0.009123
     -2.05138     -4.10276     -0.00000        -0.017645      0.011930     -0.000959
     -6.15414     -8.20552      4.10276        -0.001488      0.021928      0.024798
     -4.10276     -2.05138     -0.00000        -0.016443      0.011644     -0.000681
     -2.05138     -2.05138      2.05138        -0.001996     -0.000864      0.000507
 -----------------------------------------------------------------------------------
    total drift:                                0.000387      0.000217      0.000387
```

## Frequencies at the wave vectors that the supercell holds, in THz

(0.333, 0.333, 0.333): 1.43 1.43 3.74

(0.111, 0.111, 0.444): 1.51 1.83 4.00

(0.111, −0.222, −0.222): 1.73 1.73 3.52

(0.000, 0.333, −0.333): 2.00 3.40 3.49

(0.444, −0.222, 0.444): 2.21 2.90 3.95

Further known sources of error: the electrons' incomplete convergence; the form of the fit or interpolation.
